# A search for the first reaction for S2: GdMnSbO5

Its self-consistent runs, the preliminary ones and those for corrections included. Energies and band edges depend on the cutoff and k-points, and different programs and functionals share no zero
| Program | Functional | Cutoff (eV) | Cell | Å³/atom | k-points | Energy (eV) | Pressure (GPa) | Largest force (eV/Å) |
| --- | --- | --- | --- | --- | --- | --- | --- | --- |
| VASP | r2scan+rvv10 (spin) | 500 | Mn6O8 | 11.164 | 8 | −171.78652 |  | 0.0314 |
| VASP | r2scan+rvv10 (spin) | 600 | Mn6O8 | 11.203 | 8 | −171.84262 | −0.046 | 0.0088 |
| VASP | r2scan+rvv10 (spin) | 600 | Mn6O8 | 11.203 | 21 | −171.84262 | −0.049 | 0.0092 |
| VASP | r2scan+rvv10 (spin) | 500 | Mn6O8 | 11.203 | 12 | −172.09122 |  | 0.2442 |
| VASP | r2scan+rvv10 (spin) | 500 | Mn6O8 | 11.203 | 12 | −171.78896 |  | 0.0216 |
| VASP | r2scan+rvv10 (spin) | 500 | Mn6O8 | 11.203 | 12 | −172.17910 |  | 0.1269 |
| VASP | r2scan+rvv10 (spin) | 500 | Mn6O8 | 11.203 | 18 | −172.27445 |  | 0.2002 |
| VASP | r2scan+rvv10 (spin) | 600 | Mn6O8 | 11.007 | 8 | −172.36959 | 0.028 | 0.0120 |
| VASP | r2scan+rvv10 (spin) | 500 | Gd6Sb2O14 | 13.703 | 7 | −443.83616 |  | 0.0574 |
| VASP | r2scan+rvv10 (spin) | 600 | Gd6Sb2O14 | 13.602 | 7 | −443.89027 | 0.010 | 0.0071 |
| VASP | r2scan+rvv10 (spin) | 500 | Gd6Sb2O14 | 13.602 | 7 | −443.86257 |  | 0.0089 |
| VASP | r2scan+rvv10 (spin) | 500 | Gd6Sb2O14 | 13.602 | 7 | −443.84644 |  | 0.0064 |
| VASP | r2scan+rvv10 (spin) | 500 | Gd6Sb2O14 | 13.602 | 7 | −443.86605 |  | 0.0103 |
| VASP | r2scan+rvv10 (spin) | 600 | Gd6Sb2O14 | 13.602 | 18 | −443.91051 | −0.007 | 0.0075 |
| VASP | r2scan+rvv10 (spin) | 500 | Gd6Sb10O24 | 16.055 | 3 | −729.74136 |  | 0.0823 |
| VASP | r2scan+rvv10 (spin) | 600 | Gd6Sb10O24 | 15.857 | 3 | −729.84456 | 0.069 | 0.0222 |
| VASP | r2scan+rvv10 (spin) | 500 | Gd6Sb10O24 | 15.857 | 4 | −729.77800 |  | 0.0308 |
| VASP | r2scan+rvv10 (spin) | 500 | Gd6Sb10O24 | 15.857 | 3 | −729.77526 |  | 0.0305 |
| VASP | r2scan+rvv10 (spin) | 500 | Gd6Sb10O24 | 15.857 | 4 | −729.78020 |  | 0.0311 |
| VASP | r2scan+rvv10 (spin) | 600 | Gd6Sb10O24 | 15.857 | 9 | −729.85785 | 0.023 | 0.0263 |
| VASP | r2scan+rvv10 (spin) | 500 | Gd3Mn2Sb3O14 | 12.583 | 6 | −365.52000 |  | 0.0817 |
| VASP | r2scan+rvv10 (spin) | 600 | Gd3Mn2Sb3O14 | 12.529 | 6 | −365.56500 | −0.035 | 0.0080 |
| VASP | r2scan+rvv10 (spin) | 600 | Gd3Mn2Sb3O14 | 12.529 | 18 | −365.56641 | −0.039 | 0.0075 |
| VASP | r2scan+rvv10 (spin) | 500 | Gd3Mn2Sb3O14 | 12.529 | 10 | −365.52841 |  | 0.0132 |
| VASP | r2scan+rvv10 (spin) | 500 | Gd3Mn2Sb3O14 | 12.529 | 10 | −365.52852 |  | 0.0097 |
| VASP | r2scan+rvv10 (spin) | 500 | Gd3Mn2Sb3O14 | 12.529 | 10 | −365.54471 |  | 0.0229 |
| VASP | r2scan+rvv10 (spin) | 500 | Gd3Mn2Sb3O14 | 12.529 | 10 | −365.55583 |  | 0.0153 |
| VASP | r2scan+rvv10 (spin) | 600 | Gd3Mn2Sb3O14 | 12.529 | 14 | −365.59363 | −0.111 | 0.0116 |
| VASP | r2scan+rvv10 (spin) | 500 | Mn16O24 | 10.415 | 4 | −453.12808 |  | 4.1524 |
| VASP | r2scan+rvv10 (spin) | 600 | Mn16O24 | 10.373 | 4 | −480.54117 | −0.029 | 0.0261 |
| VASP | r2scan+rvv10 (spin) | 500 | Mn16O24 | 10.373 | 7 | −478.94469 |  | 0.3851 |
| VASP | r2scan+rvv10 (spin) | 500 | Mn16O24 | 10.373 | 7 | −480.37016 |  | 0.0351 |
| VASP | r2scan+rvv10 (spin) | 500 | Mn16O24 | 10.373 | 14 | −479.34915 |  | 0.3776 |
| VASP | r2scan+rvv10 (spin) | 600 | Mn16O24 | 10.336 | 10 | −479.89196 | −0.025 | 0.0392 |
| VASP | r2scan+rvv10 (spin) | 600 | Mn16O24 | 10.373 | 11 | −480.52871 | −0.056 | 0.0249 |
| VASP | r2scan+rvv10 (spin) | 600 | Mn16O24 | 10.336 | 21 | −479.89190 | −0.041 | 0.0400 |
| VASP | r2scan+rvv10 | 600 | O1H2 | 650.000 | 1 | −15.06425 | −0.002 | 0.0013 |
| VASP | r2scan+rvv10 | 600 | O1H2 | 650.000 | 1 | −15.06426 | −0.002 | 0.0012 |
| VASP | r2scan+rvv10 (spin) | 500 | H24O12 | 7.553 | 6 | −189.25167 |  | 0.1471 |
| VASP | r2scan+rvv10 | 600 | H24O12 | 7.623 | 6 | −189.36404 | 0.038 | 0.0119 |
| VASP | r2scan+rvv10 | 600 | H24O12 | 7.623 | 16 | −189.36406 | −0.232 | 0.0119 |
| VASP | r2scan+rvv10 (spin) | 500 | H24O12 | 7.799 | 6 | −189.14530 |  | 0.1302 |
| VASP | r2scan+rvv10 | 600 | H24O12 | 7.701 | 6 | −189.29033 | 0.054 | 0.0072 |
| VASP | r2scan+rvv10 | 600 | H24O12 | 7.701 | 18 | −189.29000 | −0.189 | 0.0077 |
| VASP | r2scan+rvv10 (spin) | 500 | H8O4 | 6.227 | 12 | −63.04217 |  | 0.1829 |
| VASP | r2scan+rvv10 | 600 | H8O4 | 6.065 | 12 | −63.09342 | 0.128 | 0.0228 |
| VASP | r2scan+rvv10 | 600 | H8O4 | 6.065 | 40 | −63.09322 | −0.156 | 0.0229 |
| VASP | r2scan+rvv10 (spin) | 500 | Gd2H6O6 | 8.906 | 9 | −165.09579 |  | 0.0346 |
| VASP | r2scan+rvv10 (spin) | 600 | Gd2H6O6 | 8.818 | 9 | −165.14957 | 0.018 | 0.0109 |
| VASP | r2scan+rvv10 (spin) | 500 | Gd2H6O6 | 8.818 | 9 | −165.09912 |  | 0.0532 |
| VASP | r2scan+rvv10 (spin) | 500 | Gd2H6O6 | 8.818 | 9 | −165.09999 |  | 0.0535 |
| VASP | r2scan+rvv10 (spin) | 500 | Gd4H12O12 | 8.818 | 8 | −330.18512 |  | 0.0535 |
| VASP | r2scan+rvv10 (spin) | 500 | Gd2H6O6 | 8.818 | 12 | −165.10029 |  | 0.0543 |
| VASP | r2scan+rvv10 (spin) | 600 | Gd2H6O6 | 8.818 | 25 | −165.14991 | −0.178 | 0.0111 |
| VASP | r2scan+rvv10 (spin) | 500 | H4O8Mn4 | 8.475 | 15 | −151.80879 |  | 0.1073 |
| VASP | r2scan+rvv10 (spin) | 600 | H4O8Mn4 | 8.395 | 15 | −151.87555 | −0.057 | 0.0218 |
| VASP | r2scan+rvv10 (spin) | 600 | H4O8Mn4 | 8.395 | 64 | −151.87566 | −0.062 | 0.0228 |
| VASP | r2scan+rvv10 (spin) | 500 | H4O8Mn4 | 8.395 | 26 | −151.88794 |  | 0.2038 |
| VASP | r2scan+rvv10 (spin) | 500 | H4O8Mn4 | 8.395 | 26 | −151.82260 |  | 0.0434 |
| VASP | r2scan+rvv10 (spin) | 500 | H4O8Mn4 | 8.395 | 26 | −152.07689 |  | 0.2800 |
| VASP | r2scan+rvv10 (spin) | 500 | H8O16Mn8 | 8.395 | 19 | −304.15581 |  | 0.3482 |
| VASP | r2scan+rvv10 (spin) | 500 | H4O8Mn4 | 8.395 | 28 | −151.82282 |  | 0.0428 |
| VASP | r2scan+rvv10 (spin) | 600 | H4O8Mn4 | 8.319 | 10 | −152.15768 | −0.095 | 0.0393 |
| VASP | r2scan+rvv10 (spin) | 600 | H8O16Mn8 | 8.313 | 10 | −304.31230 | 0.134 | 0.0066 |
| VASP | r2scan+rvv10 (spin) | 500 | Gd1Mn1Sb1O6 | 12.357 | 13 | −138.33987 |  | 0.0569 |
| VASP | r2scan+rvv10 (spin) | 600 | Gd1Mn1Sb1O6 | 12.288 | 10 | −138.36596 | −0.006 | 0.0041 |
| VASP | r2scan+rvv10 (spin) | 500 | Gd1Mn1Sb1O6 | 12.288 | 13 | −138.34454 |  | 0.0227 |
| VASP | r2scan+rvv10 (spin) | 500 | Gd1Mn1Sb1O6 | 12.288 | 13 | −138.34390 |  | 0.0164 |
| VASP | r2scan+rvv10 (spin) | 500 | Gd2Mn2Sb2O12 | 12.288 | 20 | −276.69051 |  | 0.0248 |
| VASP | r2scan+rvv10 (spin) | 600 | Gd1Mn1Sb1O6 | 12.288 | 34 | −138.36776 | −0.042 | 0.0113 |
| VASP | r2scan+rvv10 (spin) | 500 | Sb4O8 | 12.907 | 13 | −166.10136 |  | 0.0462 |
| VASP | r2scan+rvv10 | 600 | Sb4O8 | 12.714 | 12 | −166.12667 | −0.067 | 0.0103 |
| VASP | r2scan+rvv10 | 600 | Sb4O8 | 12.714 | 42 | −166.12368 | −0.084 | 0.0111 |
